# Excerpts of the magnetic runs: Ca2GaBr3O10 (part 4 of 4)

These runs are our DFT code's, and start from VASP's structure. Unless another functional is named they are based on r²SCAN, with a Hubbard U where the polymorph has one.

The nominal charges in Ca2GaBr3O10 are Ca +2, Ga +1, Br +5 and O -2.

The lowest order after its own relaxation in r²SCAN+D4, polymorph S5
state         atoms  volume (Å³ an atom)  space group  E (eV)        gap (eV)  moments (μB)
lowest order  32     20.159               P1           -42983.04353  2.007     O |m| 0.00 to 0.60



Our DFT code, the lowest of the runs with spin–orbit coupling, polymorph S5. Fully relativistic potentials give this energy a zero of its own
Magnetization: |M| = 7.9990 μB,  M = (+5.6562, +5.6561, +0.0002) μB
E sigma→0 (E₀):  -42952.823087 eV

Our DFT code, high-frequency dielectric response in HSE06, polymorph S5
The run left the spins that it started with, so it sets no share of exact exchange, and the final method is HSE06+D4.

On the structure relaxed in HSE06+D4, polymorph S5 (32 atoms, P1, 21.086 Å³ an atom). The gaps are between the points of a coarse k-mesh, and so are upper limits
method and order          E (eV)        gap (eV)  net moment (μB)  moments (μB)
HSE06+D4, lowest order    -42879.7584   3.524     8.0              O |m| 0.00 to 0.58
HSE06+D4, parallel spins  -42878.82104  3.474     12.0             O |m| 0.00 to 0.58
runs in which some moments turned over or changed size, to under a third, and which so ended in another state than they started in: the second row
runs in which an O₂ molecule lost its spin, a fault of convergence that leaves the energy too high and can make the gap far too small: the second row


Starting structure, polymorph S6, as r²SCAN+rVV10 relaxed it
atoms  volume (Å³ an atom)
32     19.807

The state that goes on, after relaxation of the cell and atoms in r²SCAN+D4, polymorph S6
state    atoms  volume (Å³ an atom)  space group  E (eV)        gap (eV)  moments (μB)
start 1  32     20.491               P1           -42982.93924  2.102     O |m| 0.00 to 0.59

The primitive cell to which the supercells and wavevectors below refer, and its spins, polymorph S6
a =   5.5325  -0.0046  -0.0104  (Å; length 5.533)
b =   2.7180   7.9344   0.0474  (Å; length 8.387)
c =   2.6707   1.3225  14.9366  (Å; length 15.231)
element  fractional position   moment (μB)
O        0.5029 0.4542 0.3490  +0.59
O        0.7440 0.0056 0.4467  +0.57
O        0.2772 0.3804 0.6071  +0.57
O        0.8288 0.1577 0.6221  +0.57
O        0.0480 0.2541 0.3906  +0.57
O        0.7771 0.5299 0.5162  +0.57
O        0.2288 0.7929 0.5349  +0.58
O        0.6018 0.7306 0.6855  +0.57

Collinear spin orders in r²SCAN, polymorph S6, with each oxygen molecule as one spin at its centre: the lowest 14 of 58, each against parallel spins in its own supercell (rows of the matrix on the primitive cell)
supercell    spins             above parallel (meV a primitive cell)  gap (eV)
100/010/001  ududdddu          -26.525                                2.19
200/010/001  uduudduududduudd  -23.188                                2.17
200/010/001  dduudduuuudduudd  -22.580                                2.17
100/010/001  uduuddud          -22.550                                2.19
100/010/001  udduduud          -22.175                                2.17
200/010/001  duuuuduuuddddudd  -21.682                                2.17
100/020/001  duduuduuududdddd  -20.440                                2.17
100/010/001  udduuddu          -19.617                                2.14
200/010/001  duudduddddduuuuu  -19.482                                2.15
100/010/001  uuuuddud          -18.945                                2.17
200/010/001  ddduuduuuudddudd  -18.837                                2.15
100/020/001  dududdduuddduuud  -18.647                                2.13
100/010/001  uuuudddu          -18.094                                2.17
100/010/001  uddudddd          -18.060                                2.19








The lowest order after its own relaxation in r²SCAN+D4, polymorph S6
state         atoms  volume (Å³ an atom)  space group  E (eV)        gap (eV)  moments (μB)
lowest order  32     20.147               P1           -42983.01607  2.116     O |m| 0.00 to 0.59



Our DFT code, the lowest of the runs with spin–orbit coupling, polymorph S6. Fully relativistic potentials give this energy a zero of its own
Magnetization: |M| = 3.9996 μB,  M = (-3.9996, -0.0000, +0.0002) μB
E sigma→0 (E₀):  -42952.795445 eV

Our DFT code, high-frequency dielectric tensor by linear response in HSE06, polymorph S6, and the hybrid's share of exact exchange
  2.487    0.011    0.031
  0.011    2.485    0.012
  0.031    0.012    2.389
3 / trace = 3 / 7.360 = 0.408
Our DFT code warned that the k-mesh looks too coarse for this response.

On the structure relaxed in r2SCAN+EpsX+D4, polymorph S6 (32 atoms, P1, 20.334 Å³ an atom). The gaps are between the points of a coarse k-mesh, and so are upper limits
method and order                E (eV)        gap (eV)  net moment (μB)  moments (μB)
r2SCAN+EpsX+D4, lowest order    -42960.80736  6.592     -4.0             O |m| 0.00 to 0.59
r2SCAN+EpsX+D4, parallel spins  -42960.76658  6.43      16.0             O |m| 0.00 to 0.59
HSE06+D4, lowest order          -42879.59182  3.717     -4.0             O |m| 0.00 to 0.56


Starting structure, polymorph S7, as r²SCAN+rVV10 relaxed it
atoms  volume (Å³ an atom)
32     20.062

The state that goes on, after relaxation of the cell and atoms in r²SCAN+D4, polymorph S7
state    atoms  volume (Å³ an atom)  space group  E (eV)        gap (eV)  moments (μB)
start 1  32     20.683               P1           -42982.92874  1.988     O |m| 0.00 to 0.59

The primitive cell to which the supercells and wavevectors below refer, and its spins, polymorph S7
a =   5.5235  -0.0017   0.0156  (Å; length 5.523)
b =   2.7365   7.9485   0.0349  (Å; length 8.406)
c =   1.3052   1.1634  15.0811  (Å; length 15.182)
element  fractional position   moment (μB)
O        0.9124 0.1646 0.2867  +0.54
O        0.2502 0.8630 0.4130  +0.57
O        0.6526 0.3066 0.6323  +0.57
O        0.1791 0.9397 0.6750  +0.57
O        0.7142 0.8895 0.4975  +0.57
O        0.1690 0.1964 0.5122  +0.58
O        0.6511 0.5204 0.4637  +0.57
O        0.8937 0.5920 0.6564  +0.57

Collinear spin orders in r²SCAN, polymorph S7, with each oxygen molecule as one spin at its centre: the lowest 14 of 58, each against parallel spins in its own supercell (rows of the matrix on the primitive cell)
supercell    spins             above parallel (meV a primitive cell)  gap (eV)
100/011/002  duuuuudddddddduu  -42.571                                2.01
200/010/001  ddduduuuuuududdd  -41.861                                2.03
101/010/002  dddduuuuuuuudddd  -41.690                                2.04
100/020/001  uuuduudddddudduu  -41.457                                2.01
100/010/001  uduuuduu          -40.213                                2.02
200/010/001  udduduuuduududdd  -38.616                                2.02
100/011/002  dduudduuuudduudd  -38.604                                2.02
100/010/001  uduuddud          -38.354                                2.04
100/010/001  uuudddud          -38.184                                2.02
100/010/001  uddduudd          -37.834                                2.02
100/011/002  udududuududududd  -37.828                                2.01
100/010/001  udduuudu          -37.503                                2.02
100/010/001  uduuuudd          -37.344                                2.02
100/010/001  uddddduu          -37.202                                2.03






Classical Monte Carlo on the fitted couplings, without anisotropy, polymorph S7. Those that aren't determined keep the damped fit's own values. The order parameter m is the root of the spins' share in their strongest wavevector, and the other columns are the largest cell's. χ is from the net moment's mean square with nothing subtracted, so in a cell with a net moment it grows with the cell
T (K)  m, 384 spins  m, 1536 spins  m, 3072 spins  C (k_B a spin)  χ (μB/T a spin)  net moment / saturation  wavevector
0.866  0.772         0.618          0.556          1.00            0.0141           0.003                    0.167 0.75 0.75
1.15   0.790         0.611          0.471          1.00            0.0145           0.004                    0.167 0.75 0.75
1.52   0.690         0.552          0.540          0.95            0.0131           0.004                    0.167 0.75 0.5
2      0.681         0.576          0.490          0.95            0.012            0.005                    0.167 0.75 0
2.5    0.701         0.510          0.381          1.24            0.0148           0.006                    0.167 0.75 0.5
3.32   0.564         0.419          0.267          1.32            0.015            0.007                    0.167 0.75 0.25
4.41   0.424         0.313          0.205          1.20            0.0124           0.007                    0.167 0.625 0.25
5.45   0.347         0.230          0.166          1.05            0.0112           0.008                    0.167 0.625 0

Peaks in that Monte Carlo, polymorph S7
spins  peak of m's variance (K)  maximum of smoothed C (K)  its height (k_B a spin)
384    0.88                      3.56                       1.33
1536   1.43                      3.83                       1.33
3072   2.71                      2.69                       1.30
peak of m's variance for 8 sets of couplings drawn from the fit's errors, each cooled through half as many temperatures, 384 spins (K): 1.88, 1.26, 1.23, 5.17, 1.45, 2.55, 2.26, 2.53
their standard deviation (K): 1.28
m at the lowest temperature (0.807 K), from the smallest cell to the largest: 0.727, 0.573, 0.509
the largest cell's strongest wavevector at the 19 temperatures below the peak: 0.167 0.75 0.75 at 9; 0.167 0.75 0 at 4; 0.167 0.75 0.5 at 3; 0.167 0.75 0.25 at 3
its highest m there: 0.556, too low to establish an order with one wavevector

The lowest order after its own relaxation in r²SCAN+D4, polymorph S7. A supercell has its own k-mesh, so this energy doesn't compare with the primitive cell's
state         atoms  volume (Å³ an atom)  space group  E (eV)        gap (eV)  moments (μB)
lowest order  64     20.146               P1           -85966.07574  2.022     O |m| 0.00 to 0.59



Our DFT code, the lowest of the runs with spin–orbit coupling, polymorph S7. Fully relativistic potentials give this energy a zero of its own
Magnetization: |M| = 3.9994 μB,  M = (-0.0000, -3.9994, -0.0001) μB
E sigma→0 (E₀):  -85905.637274 eV

Our DFT code, high-frequency dielectric response in HSE06, polymorph S7
The run left the spins that it started with, so it sets no share of exact exchange, and the final method is HSE06+D4.

On the structure relaxed in HSE06+D4, polymorph S7 (64 atoms, P1, 21.112 Å³ an atom). The gaps are between the points of a coarse k-mesh, and so are upper limits
method and order          E (eV)        gap (eV)  net moment (μB)  moments (μB)
HSE06+D4, lowest order    -85759.49929  3.572     -4.0             O |m| 0.00 to 0.57
HSE06+D4, parallel spins  -85758.90691  3.518     30.0             O |m| 0.00 to 0.58
runs in which some moments turned over or changed size, to under a third, and which so ended in another state than they started in: the second row
runs in which an O₂ molecule lost its spin, a fault of convergence that leaves the energy too high and can make the gap far too small: the second row


Starting structure, polymorph S8, as r²SCAN+rVV10 relaxed it
atoms  volume (Å³ an atom)
32     20.272

The state that goes on, after relaxation of the cell and atoms in r²SCAN+D4, polymorph S8
state    atoms  volume (Å³ an atom)  space group  E (eV)        gap (eV)  moments (μB)
start 1  32     20.849               P1           -42982.94246  2.048     O |m| 0.00 to 0.59

The primitive cell to which the supercells and wavevectors below refer, and its spins, polymorph S8
a =   5.5214  -0.0022  -0.1367  (Å; length 5.523)
b =  -2.7683   7.9469   0.0301  (Å; length 8.415)
c =   1.5361   2.4994  15.1572  (Å; length 15.438)
element  fractional position   moment (μB)
O        0.9252 0.4167 0.0272  +0.56
O        0.8269 0.7178 0.1921  +0.57
O        0.7975 0.0316 0.9317  +0.57
O        0.1714 0.5354 0.7936  +0.54
O        0.5584 0.6251 0.9465  +0.57
O        0.3722 0.2142 0.9640  +0.57
O        0.2308 0.8768 0.8754  +0.57
O        0.5361 0.0472 0.1893  +0.58

Collinear spin orders in r²SCAN, polymorph S8, with each oxygen molecule as one spin at its centre: the lowest 14 of 58, each against parallel spins in its own supercell (rows of the matrix on the primitive cell)
supercell    spins             above parallel (meV a primitive cell)  gap (eV)
100/011/002  dddududuuuududud  -26.433                                2.09
100/010/001  ududdudd          -23.194                                2.07
100/010/001  uddududd          -23.184                                2.09
101/010/002  ddddududuuuududu  -21.182                                2.10
100/010/001  udduduuu          -20.585                                2.09
100/010/001  uuududdd          -20.063                                2.09
100/010/001  uduuduud          -19.886                                2.08
100/011/002  ddddduduuuuuudud  -19.664                                2.07
100/010/001  uuudduuu          -18.329                                2.07
100/010/001  uuuududd          -18.080                                2.09
100/010/001  uududuuu          -17.985                                2.09
100/010/001  uduududu          -17.362                                2.09
100/010/001  uudddudd          -16.064                                2.07
100/011/002  ddudduuuuuduuddd  -15.723                                2.07



Our DFT code, HSE06, polymorph S8, the lowest order, run in supercell 100/011/002
Crystal: 64 atoms, lattice volume = 1334.354 Å³
Magnetization: 0.0000 μB (228.0000 up, 228.0000 down)
Absolute magnetization: 32.9293 μB (∫|ρ↑−ρ↓|, with the PAW one-centre terms)
E sigma→0 (E₀):  -85751.765541 eV

Our DFT code, HSE06, polymorph S8, a rival (ududdudd in 100/010/001), run in supercell 100/011/002
Crystal: 64 atoms, lattice volume = 1334.354 Å³
Magnetization: -8.0000 μB (224.0000 up, 232.0000 down)
Absolute magnetization: 32.9647 μB (∫|ρ↑−ρ↓|, with the PAW one-centre terms)
E sigma→0 (E₀):  -85751.760207 eV

That rival above the lowest order, polymorph S8. It is the closest among the orders that fit one supercell with the lowest, kept their moments before the hybrid and differ from it in the fitted pairs' alignments. The hybrid's difference is rounded to a hundredth of a meV
functional  meV a primitive cell
r²SCAN      3.239
HSE06       2.670

No Monte Carlo for polymorph S8, as the fit doesn't determine the couplings: it misses an order that is left out by over two fifths of the rms energy
range of the orders' energies, a spin, over k_B (K): 46.1

The lowest order after its own relaxation in r²SCAN+D4, polymorph S8. A supercell has its own k-mesh, so this energy doesn't compare with the primitive cell's
state         atoms  volume (Å³ an atom)  space group  E (eV)        gap (eV)  moments (μB)
lowest order  64     20.389               P1           -85966.07628  2.135     O |m| 0.00 to 0.59



Our DFT code, the lowest of the runs with spin–orbit coupling, polymorph S8. Fully relativistic potentials give this energy a zero of its own
Magnetization: |M| = 0.0000 μB,  M = (+0.0000, +0.0000, +0.0000) μB
E sigma→0 (E₀):  -85905.667510 eV

Our DFT code, high-frequency dielectric response in HSE06, polymorph S8
The run left the spins that it started with, so it sets no share of exact exchange, and the final method is HSE06+D4.

On the structure relaxed in HSE06+D4, polymorph S8 (64 atoms, P1, 21.228 Å³ an atom). The gaps are between the points of a coarse k-mesh, and so are upper limits
method and order          E (eV)        gap (eV)  net moment (μB)  moments (μB)
HSE06+D4, lowest order    -85759.47671  3.652     0.0              O |m| 0.00 to 0.57
HSE06+D4, parallel spins  -85759.29957  3.607     32.0             O |m| 0.00 to 0.58

